# A pull to the peak of the stress for F1-1: YScAl16Hg2O28

Its self-consistent runs, the preliminary ones and those for corrections included. Energies and band edges depend on the cutoff and k-points, and different programs and functionals share no zero. A gap that is reported also takes in k-points off these meshes
| Program | Functional | Cutoff (eV) | Cell | Å³/atom | k-points | Energy (eV) | Band edges on its mesh (eV) | Pressure (GPa) | Largest force (eV/Å) |
| --- | --- | --- | --- | --- | --- | --- | --- | --- | --- |
| Our DFT code | r2scan+rvv10 | 500 | Y1Hg2Sc1Al16O28 | 10.702 | 10 | −58275.95665 | 7.1882 10.5664 | −0.005 | 0.0044 |
| Our DFT code | r2scan+rvv10 | 500 | Y1Hg2Sc1Al16O28 | 10.702 | 38 | −58275.95668 | 7.1768 10.5833 | −0.005 | 0.0044 |
| Our DFT code | r2scan+rvv10 | 500 | Y1Hg2Sc1Al16O28 | 10.748 | 19 | −58275.92402 | 7.0606 10.4612 | −0.246 | 0.0005 |
| Our DFT code | r2scan+rvv10 | 500 | Y1Hg2Sc1Al16O28 | 10.856 | 19 | −58275.89060 | 6.9118 10.3054 | −1.808 | 0.0020 |
| Our DFT code | r2scan+rvv10 | 500 | Y1Hg2Sc1Al16O28 | 10.856 | 19 | −58275.89363 | 6.9135 10.3297 | −1.750 | 0.0015 |
| Our DFT code | r2scan+rvv10 | 500 | Y1Hg2Sc1Al16O28 | 10.748 | 19 | −58275.89117 | 7.0774 10.4825 | −0.129 | 0.0016 |
| Our DFT code | r2scan+rvv10 | 500 | Y1Hg2Sc1Al16O28 | 10.748 | 19 | −58275.90500 | 7.0414 10.4750 | −0.225 | 0.0012 |
| Our DFT code | r2scan+rvv10 | 500 | Y1Hg2Sc1Al16O28 | 10.748 | 19 | −58275.91936 | 7.0985 10.4590 | −0.333 | 0.0011 |
| Our DFT code | r2scan+rvv10 | 500 | Y1Hg2Sc1Al16O28 | 10.769 | 19 | −58275.92939 | 7.0534 10.4275 | −0.565 | 0.0016 |
| Our DFT code | r2scan+rvv10 | 500 | Y1Hg2Sc1Al16O28 | 10.963 | 19 | −58275.55899 | 6.7596 10.0071 | −2.128 | 0.0007 |
| Our DFT code | r2scan+rvv10 | 500 | Y1Hg2Sc1Al16O28 | 10.952 | 19 | −58275.56361 | 6.8067 10.0344 | −2.041 | 0.0009 |
| Our DFT code | r2scan+rvv10 | 500 | Y1Hg2Sc1Al16O28 | 10.945 | 19 | −58275.56419 | 6.8275 10.0479 | −1.977 | 0.0011 |
| Our DFT code | r2scan+rvv10 | 500 | Y1Hg2Sc1Al16O28 | 11.159 | 19 | −58274.55729 | 6.8510 9.6894 | −3.721 | 0.0099 |
| Our DFT code | r2scan+rvv10 | 500 | Y1Hg2Sc1Al16O28 | 11.128 | 19 | −58274.56588 | 6.9190 9.7487 | −3.371 | 0.0044 |
| Our DFT code | r2scan+rvv10 | 500 | Y1Hg2Sc1Al16O28 | 11.133 | 19 | −58274.56414 | 6.9077 9.7324 | −3.427 | 0.0089 |
| Our DFT code | r2scan+rvv10 | 500 | Y1Hg2Sc1Al16O28 | 11.294 | 19 | −58273.25657 | 6.9359 9.6239 | −3.252 | 0.0115 |
| Our DFT code | r2scan+rvv10 | 500 | Y1Hg2Sc1Al16O28 | 11.349 | 19 | −58273.29486 | 6.8345 9.5724 | −3.648 | 0.0060 |
| Our DFT code | r2scan+rvv10 | 500 | Y1Hg2Sc1Al16O28 | 11.363 | 19 | −58273.29765 | 6.8091 9.5622 | −3.714 | 0.0068 |
| Our DFT code | r2scan+rvv10 | 500 | Y1Hg2Sc1Al16O28 | 11.562 | 19 | −58272.86136 | 6.1304 8.9358 | −2.764 | 0.0056 |
| Our DFT code | r2scan+rvv10 | 500 | Y1Hg2Sc1Al16O28 | 11.530 | 19 | −58273.01274 | 6.2587 9.0623 | −2.585 | 0.0071 |
| Our DFT code | r2scan+rvv10 | 500 | Y1Hg2Sc1Al16O28 | 11.530 | 19 | −58273.01272 | 6.2845 9.0653 | −2.667 | 0.0125 |
| Our DFT code | r2scan+rvv10 | 500 | Y1Hg2Sc1Al16O28 | 11.535 | 19 | −58273.01372 | 6.2915 9.0558 | −2.755 | 0.0093 |
| Our DFT code | r2scan+rvv10 | 500 | Y1Hg2Sc1Al16O28 | 11.252 | 19 | −58273.93265 | 7.0440 9.6840 | −3.627 | 0.0043 |
| Our DFT code | r2scan+rvv10 | 500 | Y1Hg2Sc1Al16O28 | 11.241 | 19 | −58273.93294 | 7.0594 9.6884 | −3.542 | 0.0121 |
| Our DFT code | r2scan+rvv10 | 500 | Y1Hg2Sc1Al16O28 | 11.466 | 19 | −58272.65338 | 6.6204 9.3748 | −3.823 | 0.0034 |
| Our DFT code | r2scan+rvv10 | 500 | Y1Hg2Sc1Al16O28 | 11.465 | 19 | −58273.28215 | 6.2507 9.1741 | −2.235 | 0.0068 |
| Our DFT code | r2scan+rvv10 | 500 | Y1Hg2Sc1Al16O28 | 11.444 | 19 | −58273.35144 | 6.3480 9.2355 | −2.050 | 0.0033 |
| Our DFT code | r2scan+rvv10 | 500 | Y1Hg2Sc1Al16O28 | 11.417 | 19 | −58273.42697 | 6.4939 9.3174 | −2.253 | 0.0077 |
| Our DFT code | r2scan+rvv10 | 500 | Y1Hg2Sc1Al16O28 | 11.395 | 19 | −58273.44259 | 6.5732 9.3769 | −2.203 | 0.0053 |
| Our DFT code | r2scan+rvv10 | 500 | Y1Hg2Sc1Al16O28 | 11.402 | 19 | −58273.43978 | 6.5489 9.3522 | −2.241 | 0.0093 |
| Our DFT code | r2scan+rvv10 | 500 | Y1Hg2Sc1Al16O28 | 11.303 | 19 | −58273.61938 | 6.9389 9.6205 | −3.719 | 0.0077 |
| Our DFT code | r2scan+rvv10 | 500 | Y1Hg2Sc1Al16O28 | 11.421 | 19 | −58272.97412 | 6.7049 9.4871 | −3.807 | 0.0028 |
| Our DFT code | r2scan+rvv10 | 500 | Y1Hg2Sc1Al16O28 | 11.423 | 19 | −58272.97830 | 6.6981 9.4796 | −3.787 | 0.0050 |
